# Thermoelectric transport: Ra2HoIn2I13, polymorph S2

The nominal charges in Ra2HoIn2I13 are Ra +2, Ho +3, In +3 and I -1.

Seebeck coefficient from the bands alone at 300 K, by net doping, for S2 with a gap of 2.53 eV, in μV/K (VASP, r²SCAN without spin–orbit coupling; BoltzTraP2; ± is the largest change with a tenth of the k-points left out)
| State | Carriers | 10¹⁸ per cm³ | 10¹⁹ | 10²⁰ | 10¹⁹, with the rate following the density of states |
| --- | --- | --- | --- | --- | --- |
| S2 | holes (too heavy for band transport) | +662 | +464 ± 2 | +267 | +443 |
| S2 | electrons (too heavy for band transport) | −590 | −392 ± 3 | −200 | −288 |

No power factor or zT
Neither is given for holes and electrons, since their scattering wasn't calculated.
